# Excerpts of the magnetic runs: Cs3ReS3F (part 2 of 2)

These runs are our DFT code's, and start from VASP's structure. Unless another functional is named they are based on r²SCAN, with a Hubbard U where the polymorph has one.

The nominal charges in Cs3ReS3F are Cs +1, Re +4, S -2 and F -1.

The state that goes on, after relaxation of the cell and atoms in r²SCAN+U+D4, polymorph S4
state      atoms  volume (Å³ an atom)  space group  E (eV)         gap (eV)  moments (μB)
filling 1  32     31.909               Pmn2_1       -125886.60036  1.584     Re -0.00,+0.00,+0.00,-0.00
The search's lowest state had opposed moments, which were turned parallel for this relaxation. The state that goes on has next to none, so it may lie above one that keeps them.

The lowest order after its own relaxation in r²SCAN+U+D4, polymorph S4
state         atoms  volume (Å³ an atom)  space group  E (eV)         gap (eV)  moments (μB)
lowest order  32     31.909               Pmn2_1       -125886.60036  1.584     Re -0.00,+0.00,+0.00,-0.00

Our DFT code, high-frequency dielectric tensor by linear response in HSE06, polymorph S4, and the hybrid's share of exact exchange
  3.629   -0.000   -0.000
 -0.000    3.324   -0.000
 -0.000   -0.000    3.467
3 / trace = 3 / 10.420 = 0.288
Our DFT code warned that the k-mesh looks too coarse for this response.

On the structure relaxed in r2SCAN+EpsX+D4, polymorph S4 (32 atoms, Pmn2_1, 31.411 Å³ an atom). The gaps are between the points of a coarse k-mesh, and so are upper limits
method and order              E (eV)         gap (eV)  net moment (μB)  moments (μB)
r2SCAN+EpsX+D4, lowest order  -125880.79497  3.095     0.0              Re -0.00,+0.00,+0.00,-0.00
HSE06+D4, lowest order        -125685.18618  2.034     0.0              Re -0.00,+0.00,+0.00,-0.00

Our DFT code, polymorph S4: the final runs once more, on the same structure and k-mesh, started with large moments
method          seeded Σ|m| (μB)  largest site moment (μB)  net moment (μB)  gap (eV)  E (eV)        above the earlier run (meV a cell)
r2SCAN+EpsX+D4  12.0              0.00                      0.00             3.095     -125880.7950  0
HSE06+D4        12.0              0.00                      0.00             2.034     -125685.1861  0

Starting structure, polymorph S5, as r²SCAN+rVV10 relaxed it
atoms  volume (Å³ an atom)
32     32.035

Our DFT code, linear response in r²SCAN+U, polymorph S5, in a first state, with U in = Re 4.0 eV, cell repeated 1×1×1
Crystal: 32 atoms, lattice volume = 1025.120 Å³
Re (atom 28 and its equivalents): n₀ = 5.7664, χ₀ = -0.7963 eV⁻¹, χ = -0.2281 eV⁻¹, U = 3.087 eV

Our DFT code, linear response in r²SCAN+U, polymorph S5, in the lowest state of the search below, with U in = Re 3.09 eV, cell repeated 1×1×1
Crystal: 32 atoms, lattice volume = 1025.120 Å³
Re (atom 28 and its equivalents): n₀ = 5.7512, χ₀ = -0.7792 eV⁻¹, χ = -0.2288 eV⁻¹, U = 3.045 eV, projected Ū = 3.045 eV over the magnetic orbit of site 28
Re (atom 29 and its equivalents): n₀ = 5.7512, χ₀ = -0.7792 eV⁻¹, χ = -0.2288 eV⁻¹, U = 3.045 eV, projected Ū = 3.045 eV over the magnetic orbit of site 28

U by element, polymorph S5. The U used comes from the state before the last search, as the mean over that element's sites, and the last column is how far it moves when recalculated in that search's lowest state
element  U used (eV)  from             change (eV)
Re       3.09         linear response  -0.05

Occupation-matrix control in r²SCAN+U, polymorph S5, Re with 3 electrons: 12 of 12 starts converged, and the lowest 12 end within 1 meV an ion of each other
above lowest (eV an ion)  gap (eV)  moments (μB)
0.0000                    1.77      Re |m| 0.00 to 0.00

Our DFT code, U-ramping in r²SCAN+U, polymorph S5 (some columns)
ramp step   1: up U = 0.0000 eV  F+E_penalty+E_count = -125899.45783083 eV  (n_scf = 23, accepted)
ramp step   2: up U = 0.2500 eV  F+E_penalty+E_count = -125898.25491595 eV  (n_scf = 9, accepted)
ramp step   3: up U = 0.5000 eV  F+E_penalty+E_count = -125897.05267247 eV  (n_scf = 9, accepted)
ramp step   4: up U = 1.0000 eV  F+E_penalty+E_count = -125894.65028478 eV  (n_scf = 10, accepted)
ramp step   5: up U = 1.5000 eV  F+E_penalty+E_count = -125892.25084966 eV  (n_scf = 10, accepted)
ramp step   6: up U = 2.2500 eV  F+E_penalty+E_count = -125888.65768355 eV  (n_scf = 11, accepted)
ramp step   7: up U = 3.0000 eV  F+E_penalty+E_count = -125885.07241588 eV  (n_scf = 11, accepted)
ramp step   8: up U = 3.0900 eV  F+E_penalty+E_count = -125884.64275783 eV  (n_scf = 8, accepted)

The routes to the ground state at that U, polymorph S5. Each is named for its start, which the run is free to leave. The fillings tried have the nominal charge's count of electrons, or one within an electron of it. Where none of them beat the state that the search began with, an element's lowest filling is that state's
route                          E (eV)         gap (eV)  moments (μB)
lowest of all                  -125884.64704  1.774     Re +0.25,-0.25,+0.25,-0.25
each element's lowest filling  -125884.64276  1.77      Re +0.00,+0.00,+0.00,+0.00
Our code's search              -125884.64704  1.774     Re +0.25,-0.25,+0.25,-0.25
U-ramping                      -125884.64276  1.771     Re -0.00,-0.00,-0.00,-0.00

The state that goes on, after relaxation of the cell and atoms in r²SCAN+U+D4, polymorph S5
state      atoms  volume (Å³ an atom)  space group  E (eV)         gap (eV)  moments (μB)
filling 1  32     32.939               P2_1/m       -125886.69046  1.701     Re +0.49,-0.49,+0.49,-0.49

The primitive cell to which the supercells and wavevectors below refer, and its spins, polymorph S5
a =  -0.0001  -8.1415  -0.0001  (Å; length 8.141)
b = -11.3559  -0.0002  -0.0919  (Å; length 11.356)
c =   2.9325  -0.0001 -11.3773  (Å; length 11.749)
element  fractional position   moment (μB)
Re       0.6037 0.2884 0.1789  +0.49
Re       0.8959 0.2885 0.1789  -0.49
Re       0.1037 0.7111 0.8214  +0.49
Re       0.3959 0.7110 0.8214  -0.49


The order that is called the lowest from here on, polymorph S5
udud in 100/010/001

The lowest order after its own relaxation in r²SCAN+U+D4, polymorph S5
state         atoms  volume (Å³ an atom)  space group  E (eV)         gap (eV)  moments (μB)
lowest order  32     32.939               P2_1/m       -125886.69046  1.701     Re +0.49,-0.49,+0.49,-0.49



Our DFT code, the lowest of the runs with spin–orbit coupling, polymorph S5. Fully relativistic potentials give this energy a zero of its own.
  r²SCAN+U gives a shell that isn't half full too little orbital moment, in an f shell by several times, so its orbital and total
  moments here are unreliable
Magnetization: |M| = 0.0001 μB,  M = (+0.0000, -0.0000, +0.0001) μB
E sigma→0 (E₀):  -125629.141153 eV
--- Hubbard shell moments (per corrected site; Tr N in electrons; μ in μ_B) ---
  shell 0 (Re): Tr N=5.7155  μ_S=(+0.0003, +0.6773, -0.0006)  μ_L=(+0.0012, +0.0118, -0.0031)  μ=(+0.0016, +0.6891, -0.0037)
  shell 1 (Re): Tr N=5.7153  μ_S=(+0.0003, -0.6773, -0.0006)  μ_L=(+0.0012, -0.0118, -0.0031)  μ=(+0.0015, -0.6892, -0.0037)
  shell 2 (Re): Tr N=5.7150  μ_S=(-0.0003, +0.6803, +0.0006)  μ_L=(-0.0012, +0.0118, +0.0031)  μ=(-0.0016, +0.6921, +0.0037)
  shell 3 (Re): Tr N=5.7151  μ_S=(-0.0003, -0.6802, +0.0006)  μ_L=(-0.0012, -0.0118, +0.0031)  μ=(-0.0015, -0.6920, +0.0037)

Our DFT code, high-frequency dielectric response in HSE06, polymorph S5
The run left the spins that it started with, so it sets no share of exact exchange, and the final method is HSE06+D4.

On the structure relaxed in HSE06+D4, polymorph S5 (32 atoms, P2_1/m, 32.611 Å³ an atom). The gaps are between the points of a coarse k-mesh, and so are upper limits
method and order        E (eV)         gap (eV)  net moment (μB)  moments (μB)
HSE06+D4, lowest order  -125685.38875  2.228     0.0              Re -0.00,+0.00,-0.00,+0.00
runs in which some moments turned over or changed size, to under a third, and which so ended in another state than they started in: that relaxation

Our DFT code, HSE06+D4, polymorph S5: the lowest order once more, with slower mixing and whole bands filled, since none of the final hybrid runs ended in it. It is on the structure that r²SCAN+U+D4 relaxed, at 500 eV and on a 2×1×1 k-mesh
Crystal: 32 atoms, lattice volume = 1054.064 Å³
Magnetization: 0.0000 μB (134.0000 up, 134.0000 down)
Absolute magnetization: 0.0003 μB (∫|ρ↑−ρ↓|, with the PAW one-centre terms)
E sigma→0 (E₀):  -125685.226635 eV
gap on that mesh (eV): 2.119
element  moment in r²SCAN+U (μB)  in HSE06 (μB)
Re       +0.49                    -0.00
Re       -0.49                    +0.00
Re       +0.49                    +0.00
Re       -0.49                    -0.00
runs in which some moments turned over or changed size, to under a third, and which so ended in another state than they started in: this one

Our DFT code, polymorph S5: the final runs once more, on the same structure and k-mesh, started with large moments
method    seeded Σ|m| (μB)  largest site moment (μB)  net moment (μB)  gap (eV)  E (eV)        above the earlier run (meV a cell)
HSE06+D4  12.0              0.00                      0.00             2.228     -125685.3887  0

Starting structure, polymorph S6, as r²SCAN+rVV10 relaxed it
atoms  volume (Å³ an atom)
32     30.098

Our DFT code, linear response in r²SCAN+U, polymorph S6, in a first state, with U in = Re 4.0 eV, cell repeated 1×1×1
Crystal: 32 atoms, lattice volume = 963.148 Å³
Re (atom 28 and its equivalents): n₀ = 5.7285, χ₀ = -0.8150 eV⁻¹, χ = -0.2292 eV⁻¹, U = 3.083 eV
Re (atom 29 and its equivalents): n₀ = 5.7285, χ₀ = -0.8150 eV⁻¹, χ = -0.2292 eV⁻¹, U = 3.083 eV
Re (atom 30 and its equivalents): n₀ = 5.7290, χ₀ = -0.8137 eV⁻¹, χ = -0.2290 eV⁻¹, U = 3.086 eV
Re (atom 31 and its equivalents): n₀ = 5.7290, χ₀ = -0.8137 eV⁻¹, χ = -0.2290 eV⁻¹, U = 3.086 eV

Our DFT code, linear response in r²SCAN+U, polymorph S6, in the lowest state of the search below, with U in = Re 3.08 eV, cell repeated 1×1×1
Crystal: 32 atoms, lattice volume = 963.148 Å³
Re (atom 28 and its equivalents): n₀ = 5.7191, χ₀ = -0.8197 eV⁻¹, χ = -0.2296 eV⁻¹, U = 3.077 eV
Re (atom 29 and its equivalents): n₀ = 5.7191, χ₀ = -0.8197 eV⁻¹, χ = -0.2296 eV⁻¹, U = 3.077 eV
Re (atom 30 and its equivalents): n₀ = 5.7196, χ₀ = -0.8184 eV⁻¹, χ = -0.2294 eV⁻¹, U = 3.080 eV
Re (atom 31 and its equivalents): n₀ = 5.7196, χ₀ = -0.8184 eV⁻¹, χ = -0.2294 eV⁻¹, U = 3.081 eV

U by element, polymorph S6. The U used comes from the state before the last search, as the mean over that element's sites, and the last column is how far it moves when recalculated in that search's lowest state
element  U used (eV)  from             change (eV)
Re       3.08         linear response  0.0

Occupation-matrix control in r²SCAN+U, polymorph S6, Re with 3 electrons: 12 of 12 starts converged, and the lowest 12 end within 1 meV an ion of each other
above lowest (eV an ion)  gap (eV)  moments (μB)
0.0000                    1.43      Re |m| 0.00 to 0.00

Our DFT code, U-ramping in r²SCAN+U, polymorph S6 (some columns)
ramp step   1: up U = 0.0000 eV  F+E_penalty+E_count = -125899.24555427 eV  (n_scf = 19, accepted)
ramp step   2: up U = 0.2500 eV  F+E_penalty+E_count = -125898.04029581 eV  (n_scf = 9, accepted)
ramp step   3: up U = 0.5000 eV  F+E_penalty+E_count = -125896.83569483 eV  (n_scf = 9, accepted)
ramp step   4: up U = 1.0000 eV  F+E_penalty+E_count = -125894.42855178 eV  (n_scf = 10, accepted)
ramp step   5: up U = 1.5000 eV  F+E_penalty+E_count = -125892.02431055 eV  (n_scf = 10, accepted)
ramp step   6: up U = 2.2500 eV  F+E_penalty+E_count = -125888.42385072 eV  (n_scf = 10, accepted)
ramp step   7: up U = 3.0000 eV  F+E_penalty+E_count = -125884.83120892 eV  (n_scf = 10, accepted)
ramp step   8: up U = 3.0800 eV  F+E_penalty+E_count = -125884.44849430 eV  (n_scf = 8, accepted)

The routes to the ground state at that U, polymorph S6. Each is named for its start, which the run is free to leave. The fillings tried have the nominal charge's count of electrons, or one within an electron of it. Where none of them beat the state that the search began with, an element's lowest filling is that state's
route                          E (eV)         gap (eV)  moments (μB)
lowest of all                  -125884.4898   1.425     Re +0.44,-0.44,-0.43,+0.43
each element's lowest filling  -125884.44849  1.424     Re +0.00,-0.00,-0.00,+0.00
Our code's search              -125884.4898   1.425     Re +0.44,-0.44,-0.43,+0.43
U-ramping                      -125884.44849  1.425     Re +0.00,+0.00,-0.00,-0.00

The state that goes on, after relaxation of the cell and atoms in r²SCAN+U+D4, polymorph S6
state      atoms  volume (Å³ an atom)  space group  E (eV)         gap (eV)  moments (μB)
filling 1  32     30.735               Cm           -125886.59772  1.444     Re -0.00,+0.00,-0.00,+0.00
The search's lowest state had opposed moments, which were turned parallel for this relaxation. The state that goes on has next to none, so it may lie above one that keeps them.

The lowest order after its own relaxation in r²SCAN+U+D4, polymorph S6
state         atoms  volume (Å³ an atom)  space group  E (eV)         gap (eV)  moments (μB)
lowest order  32     30.735               Cm           -125886.59772  1.444     Re -0.00,+0.00,+0.00,-0.00

Our DFT code, high-frequency dielectric tensor by linear response in HSE06, polymorph S6, and the hybrid's share of exact exchange
  3.598    0.000   -0.030
  0.000    3.671   -0.000
 -0.030   -0.000    3.652
3 / trace = 3 / 10.920 = 0.275
Our DFT code warned that the k-mesh looks too coarse for this response.

On the structure relaxed in r2SCAN+EpsX+D4, polymorph S6 (32 atoms, Cm, 30.257 Å³ an atom). The gaps are between the points of a coarse k-mesh, and so are upper limits
method and order              E (eV)         gap (eV)  net moment (μB)  moments (μB)
r2SCAN+EpsX+D4, lowest order  -125881.72269  2.869     0.0              Re -0.00,+0.00,-0.00,+0.00
HSE06+D4, lowest order        -125685.12086  1.88      0.0              Re +0.00,-0.00,+0.00,+0.00

Our DFT code, polymorph S6: the final runs once more, on the same structure and k-mesh, started with large moments
method          seeded Σ|m| (μB)  largest site moment (μB)  net moment (μB)  gap (eV)  E (eV)        above the earlier run (meV a cell)
r2SCAN+EpsX+D4  12.0              0.00                      0.00             2.869     -125881.7227  0
HSE06+D4        12.0              0.00                      0.00             1.880     -125685.1208  0

Starting structure, polymorph S7, as r²SCAN+rVV10 relaxed it
atoms  volume (Å³ an atom)
16     30.061

Our DFT code, linear response in r²SCAN+U, polymorph S7, in a first state, with U in = Re 4.0 eV, cell repeated 1×1×1
Crystal: 16 atoms, lattice volume = 480.979 Å³
Re (atom 14 and its equivalents): n₀ = 5.7275, χ₀ = -0.8145 eV⁻¹, χ = -0.2295 eV⁻¹, U = 3.078 eV

Our DFT code, linear response in r²SCAN+U, polymorph S7, in the lowest state of the search below, with U in = Re 3.08 eV, cell repeated 1×1×1
Crystal: 16 atoms, lattice volume = 480.979 Å³
Re (atom 14 and its equivalents): n₀ = 5.7182, χ₀ = -0.8192 eV⁻¹, χ = -0.2294 eV⁻¹, U = 3.080 eV
Re (atom 15 and its equivalents): n₀ = 5.7182, χ₀ = -0.8192 eV⁻¹, χ = -0.2294 eV⁻¹, U = 3.080 eV

U by element, polymorph S7. The U used comes from the state before the last search, as the mean over that element's sites, and the last column is how far it moves when recalculated in that search's lowest state
element  U used (eV)  from             change (eV)
Re       3.08         linear response  0.0

Occupation-matrix control in r²SCAN+U, polymorph S7, Re with 3 electrons: 12 of 12 starts converged, and the lowest 12 end within 1 meV an ion of each other
above lowest (eV an ion)  gap (eV)  moments (μB)
0.0000                    1.45      Re +0.00,+0.00

Our DFT code, U-ramping in r²SCAN+U, polymorph S7 (some columns)
ramp step   1: up U = 0.0000 eV  F+E_penalty+E_count = -62949.60472186 eV  (n_scf = 18, accepted)
ramp step   2: up U = 0.2500 eV  F+E_penalty+E_count = -62949.00209550 eV  (n_scf = 8, accepted)
ramp step   3: up U = 0.5000 eV  F+E_penalty+E_count = -62948.39979888 eV  (n_scf = 8, accepted)
ramp step   4: up U = 1.0000 eV  F+E_penalty+E_count = -62947.19623840 eV  (n_scf = 9, accepted)
ramp step   5: up U = 1.5000 eV  F+E_penalty+E_count = -62945.99413376 eV  (n_scf = 9, accepted)
ramp step   6: up U = 2.2500 eV  F+E_penalty+E_count = -62944.19393880 eV  (n_scf = 10, accepted)
ramp step   7: up U = 3.0000 eV  F+E_penalty+E_count = -62942.39766890 eV  (n_scf = 10, accepted)
ramp step   8: up U = 3.0800 eV  F+E_penalty+E_count = -62942.20631814 eV  (n_scf = 7, accepted)

The routes to the ground state at that U, polymorph S7. Each is named for its start, which the run is free to leave. The fillings tried have the nominal charge's count of electrons, or one within an electron of it. Where none of them beat the state that the search began with, an element's lowest filling is that state's
route                          E (eV)        gap (eV)  moments (μB)
lowest of all                  -62942.22793  1.436     Re +0.44,-0.44
each element's lowest filling  -62942.20632  1.445     Re +0.00,+0.00
Our code's search              -62942.22793  1.436     Re +0.44,-0.44
U-ramping                      -62942.20632  1.445     Re +0.00,+0.00

The state that goes on, after relaxation of the cell and atoms in r²SCAN+U+D4, polymorph S7
state      atoms  volume (Å³ an atom)  space group  E (eV)        gap (eV)  moments (μB)
filling 1  16     30.655               Imm2         -62943.28479  1.554     Re -0.00,+0.00
The search's lowest state had opposed moments, which were turned parallel for this relaxation. The state that goes on has next to none, so it may lie above one that keeps them.

The lowest order after its own relaxation in r²SCAN+U+D4, polymorph S7
state         atoms  volume (Å³ an atom)  space group  E (eV)        gap (eV)  moments (μB)
lowest order  16     30.655               Imm2         -62943.28479  1.554     Re -0.00,+0.00

Our DFT code, high-frequency dielectric tensor by linear response in HSE06, polymorph S7, and the hybrid's share of exact exchange
  3.661    0.000   -0.000
  0.000    3.692   -0.001
 -0.000   -0.001    3.598
3 / trace = 3 / 10.952 = 0.274
Our DFT code warned that the k-mesh looks too coarse for this response.

On the structure relaxed in r2SCAN+EpsX+D4, polymorph S7 (16 atoms, Imm2, 30.214 Å³ an atom). The gaps are between the points of a coarse k-mesh, and so are upper limits
method and order              E (eV)        gap (eV)  net moment (μB)  moments (μB)
r2SCAN+EpsX+D4, lowest order  -62940.87995  2.889     0.0              Re -0.00,+0.00
HSE06+D4, lowest order        -62842.54189  1.907     0.0              Re -0.00,+0.00

Our DFT code, polymorph S7: the final runs once more, on the same structure and k-mesh, started with large moments
method          seeded Σ|m| (μB)  largest site moment (μB)  net moment (μB)  gap (eV)  E (eV)       above the earlier run (meV a cell)
r2SCAN+EpsX+D4  6.0               0.00                      0.00             2.889     -62940.8800  0
HSE06+D4        6.0               0.00                      0.00             1.907     -62842.5419  0

Starting structure, polymorph S8, as r²SCAN+rVV10 relaxed it
atoms  volume (Å³ an atom)
32     29.991

Our DFT code, linear response in r²SCAN+U, polymorph S8, in a first state, with U in = Re 4.0 eV, cell repeated 1×1×1
Crystal: 32 atoms, lattice volume = 959.709 Å³
Re (atom 28 and its equivalents): n₀ = 5.7339, χ₀ = -0.8133 eV⁻¹, χ = -0.2293 eV⁻¹, U = 3.081 eV
Re (atom 30 and its equivalents): n₀ = 5.7339, χ₀ = -0.8134 eV⁻¹, χ = -0.2293 eV⁻¹, U = 3.081 eV

Our DFT code, linear response in r²SCAN+U, polymorph S8, in the lowest state of the search below, with U in = Re 3.08 eV, cell repeated 1×1×1
Crystal: 32 atoms, lattice volume = 959.709 Å³
Re (atom 28 and its equivalents): n₀ = 5.7245, χ₀ = -0.8181 eV⁻¹, χ = -0.2297 eV⁻¹, U = 3.075 eV
Re (atom 29 and its equivalents): n₀ = 5.7245, χ₀ = -0.8181 eV⁻¹, χ = -0.2297 eV⁻¹, U = 3.075 eV

U by element, polymorph S8. The U used comes from the state before the last search, as the mean over that element's sites, and the last column is how far it moves when recalculated in that search's lowest state
element  U used (eV)  from             change (eV)
Re       3.08         linear response  0.0

Occupation-matrix control in r²SCAN+U, polymorph S8, Re with 3 electrons: 12 of 12 starts converged, and the lowest 12 end within 1 meV an ion of each other
above lowest (eV an ion)  gap (eV)  moments (μB)
0.0000                    1.38      Re |m| 0.00 to 0.00

Our DFT code, U-ramping in r²SCAN+U, polymorph S8 (some columns)
ramp step   1: up U = 0.0000 eV  F+E_penalty+E_count = -125899.20127118 eV  (n_scf = 19, accepted)
ramp step   2: up U = 0.2500 eV  F+E_penalty+E_count = -125897.99647746 eV  (n_scf = 9, accepted)
ramp step   3: up U = 0.5000 eV  F+E_penalty+E_count = -125896.79234552 eV  (n_scf = 9, accepted)
ramp step   4: up U = 1.0000 eV  F+E_penalty+E_count = -125894.38615356 eV  (n_scf = 10, accepted)
ramp step   5: up U = 1.5000 eV  F+E_penalty+E_count = -125891.98288083 eV  (n_scf = 10, accepted)
ramp step   6: up U = 2.2500 eV  F+E_penalty+E_count = -125888.38390635 eV  (n_scf = 10, accepted)
ramp step   7: up U = 3.0000 eV  F+E_penalty+E_count = -125884.79278820 eV  (n_scf = 10, accepted)
ramp step   8: up U = 3.0800 eV  F+E_penalty+E_count = -125884.41023829 eV  (n_scf = 8, accepted)

The routes to the ground state at that U, polymorph S8. Each is named for its start, which the run is free to leave. The fillings tried have the nominal charge's count of electrons, or one within an electron of it. Where none of them beat the state that the search began with, an element's lowest filling is that state's
route                          E (eV)         gap (eV)  moments (μB)
lowest of all                  -125884.44976  1.401     Re +0.43,-0.43,-0.43,+0.43
each element's lowest filling  -125884.41023  1.384     Re +0.00,-0.00,-0.00,+0.00
Our code's search              -125884.44976  1.401     Re +0.43,-0.43,-0.43,+0.43
U-ramping                      -125884.41024  1.384     Re -0.00,-0.00,-0.00,-0.00

The state that goes on, after relaxation of the cell and atoms in r²SCAN+U+D4, polymorph S8
state      atoms  volume (Å³ an atom)  space group  E (eV)         gap (eV)  moments (μB)
filling 1  32     30.688               Cmc2_1       -125886.57301  1.417     Re -0.00,+0.00,-0.00,+0.00
The search's lowest state had opposed moments, which were turned parallel for this relaxation. The state that goes on has next to none, so it may lie above one that keeps them.

The lowest order after its own relaxation in r²SCAN+U+D4, polymorph S8
state         atoms  volume (Å³ an atom)  space group  E (eV)         gap (eV)  moments (μB)
lowest order  32     30.688               Cmc2_1       -125886.57301  1.417     Re -0.00,+0.00,-0.00,+0.00

Our DFT code, high-frequency dielectric tensor by linear response in HSE06, polymorph S8, and the hybrid's share of exact exchange
  3.731    0.000   -0.000
  0.000    3.569    0.000
 -0.000    0.000    3.669
3 / trace = 3 / 10.969 = 0.274
Our DFT code warned that the k-mesh looks too coarse for this response.

On the structure relaxed in r2SCAN+EpsX+D4, polymorph S8 (32 atoms, Cmc2_1, 30.24 Å³ an atom). The gaps are between the points of a coarse k-mesh, and so are upper limits
method and order              E (eV)         gap (eV)  net moment (μB)  moments (μB)
r2SCAN+EpsX+D4, lowest order  -125881.75413  2.838     0.0              Re -0.00,+0.00,-0.00,+0.00
HSE06+D4, lowest order        -125685.11198  1.855     0.0              Re -0.00,+0.00,-0.00,+0.00

Our DFT code, polymorph S8: the final runs once more, on the same structure and k-mesh, started with large moments
method          seeded Σ|m| (μB)  largest site moment (μB)  net moment (μB)  gap (eV)  E (eV)        above the earlier run (meV a cell)
r2SCAN+EpsX+D4  12.0              0.00                      0.00             2.838     -125881.7541  0
HSE06+D4        12.0              0.00                      0.00             1.855     -125685.1120  0
